# A pull to the peak of the stress for S1: Tl2GaRhF6

Its self-consistent runs, the preliminary ones and those for corrections included. Energies and band edges depend on the cutoff and k-points, and different programs and functionals share no zero. A gap that is reported also takes in k-points off these meshes
| Program | Functional | Cutoff (eV) | Cell | Å³/atom | k-points | Energy (eV) | Band edges on its mesh (eV) | Pressure (GPa) | Largest force (eV/Å) |
| --- | --- | --- | --- | --- | --- | --- | --- | --- | --- |
| Our DFT code | r2scan+rvv10 | 500 | Tl8Ga4Rh4F24 | 15.405 | 19 | −151893.93276 | 7.3509 8.2891 | −0.001 | 0.0018 |
| Our DFT code | r2scan+rvv10 | 500 | Tl8Ga4Rh4F24 | 15.405 | 52 | −151893.93281 | 7.3509 8.2698 | −0.001 | 0.0018 |
| Our DFT code | r2scan+rvv10 | 500 | Tl8Ga4Rh4F24 | 15.405 | 37 | −151893.93278 | 7.3509 8.2966 | −0.001 | 0.0017 |
| Our DFT code | r2scan+rvv10 | 500 | Tl8Ga4Rh4F24 | 15.472 | 32 | −151893.91994 | 7.2762 8.1946 | −0.215 | 0.0008 |
| Our DFT code | r2scan+rvv10 | 500 | Tl8Ga4Rh4F24 | 15.627 | 32 | −151893.90534 | 7.1519 8.0501 | −0.649 | 0.0011 |
| Our DFT code | r2scan+rvv10 | 500 | Tl8Ga4Rh4F24 | 15.627 | 32 | −151893.90123 | 7.1368 8.0513 | −0.797 | 0.0007 |
| Our DFT code | r2scan+rvv10 | 500 | Tl8Ga4Rh4F24 | 15.471 | 32 | −151893.91375 | 7.2750 8.1968 | −0.227 | 0.0004 |
| Our DFT code | r2scan+rvv10 | 500 | Tl8Ga4Rh4F24 | 15.471 | 32 | −151893.91503 | 7.2756 8.1927 | −0.265 | 0.0006 |
| Our DFT code | r2scan+rvv10 | 500 | Tl8Ga4Rh4F24 | 15.471 | 32 | −151893.91479 | 7.2803 8.1810 | −0.211 | 0.0007 |
| Our DFT code | r2scan+rvv10 | 500 | Tl8Ga4Rh4F24 | 15.467 | 32 | −151893.92030 | 7.2789 8.1982 | −0.213 | 0.0019 |
| Our DFT code | r2scan+rvv10 | 500 | Tl8Ga4Rh4F24 | 15.644 | 32 | −151893.74914 | 7.0603 7.9078 | −0.750 | 0.0011 |
| Our DFT code | r2scan+rvv10 | 500 | Tl8Ga4Rh4F24 | 15.654 | 32 | −151893.74955 | 7.0533 7.8965 | −0.767 | 0.0019 |
| Our DFT code | r2scan+rvv10 | 500 | Tl8Ga4Rh4F24 | 15.881 | 32 | −151893.26871 | 6.7540 7.5027 | −1.213 | 0.0015 |
| Our DFT code | r2scan+rvv10 | 500 | Tl8Ga4Rh4F24 | 15.928 | 32 | −151893.27081 | 6.7197 7.4653 | −1.329 | 0.0003 |
| Our DFT code | r2scan+rvv10 | 500 | Tl8Ga4Rh4F24 | 15.946 | 32 | −151893.27113 | 6.7099 7.4538 | −1.338 | 0.0009 |
| Our DFT code | r2scan+rvv10 | 500 | Tl8Ga4Rh4F24 | 16.217 | 32 | −151892.62095 | 6.4228 7.1073 | −1.309 | 0.0099 |
| Our DFT code | r2scan+rvv10 | 500 | Tl8Ga4Rh4F24 | 16.404 | 32 | −151892.62791 | 6.3006 6.9834 | −1.654 | 0.0062 |
| Our DFT code | r2scan+rvv10 | 500 | Tl8Ga4Rh4F24 | 16.350 | 32 | −151892.63131 | 6.3343 7.0195 | −1.556 | 0.0066 |
| Our DFT code | r2scan+rvv10 | 500 | Tl8Ga4Rh4F24 | 16.740 | 32 | −151891.98699 | 6.0223 6.6476 | −1.572 | 0.0090 |
| Our DFT code | r2scan+rvv10 | 500 | Tl8Ga4Rh4F24 | 16.597 | 32 | −151892.06063 | 6.0956 6.7497 | −1.378 | 0.0070 |
| Our DFT code | r2scan+rvv10 | 500 | Tl8Ga4Rh4F24 | 16.428 | 32 | −151892.08368 | 6.1981 6.8727 | −1.091 | 0.0058 |
| Our DFT code | r2scan+rvv10 | 500 | Tl8Ga4Rh4F24 | 16.461 | 32 | −151892.08507 | 6.1828 6.8556 | −1.128 | 0.0051 |
| Our DFT code | r2scan+rvv10 | 500 | Tl8Ga4Rh4F24 | 16.150 | 32 | −151892.96316 | 6.5190 7.2297 | −1.423 | 0.0032 |
| Our DFT code | r2scan+rvv10 | 500 | Tl8Ga4Rh4F24 | 16.189 | 32 | −151892.96361 | 6.4953 7.2052 | −1.481 | 0.0031 |
| Our DFT code | r2scan+rvv10 | 500 | Tl8Ga4Rh4F24 | 16.174 | 32 | −151892.96388 | 6.5030 7.2126 | −1.465 | 0.0044 |
| Our DFT code | r2scan+rvv10 | 500 | Tl8Ga4Rh4F24 | 16.547 | 32 | −151892.28743 | 6.1702 6.8167 | −1.630 | 0.0061 |
| Our DFT code | r2scan+rvv10 | 500 | Tl8Ga4Rh4F24 | 16.520 | 32 | −151892.28837 | 6.1876 6.8354 | −1.582 | 0.0095 |
| Our DFT code | r2scan+rvv10 | 500 | Tl8Ga4Rh4F24 | 16.436 | 32 | −151892.45973 | 6.2570 6.9247 | −1.575 | 0.0057 |
| Our DFT code | r2scan+rvv10 | 500 | Tl8Ga4Rh4F24 | 16.604 | 32 | −151892.12496 | 6.1208 6.7564 | −1.531 | 0.0024 |
| Our DFT code | r2scan+rvv10 | 500 | Tl8Ga4Rh4F24 | 16.520 | 32 | −151892.17127 | 6.1672 6.8304 | −1.337 | 0.0058 |
| Our DFT code | r2scan+rvv10 | 500 | Tl8Ga4Rh4F24 | 16.300 | 32 | −151892.17734 | 6.2956 6.9996 | −0.941 | 0.0073 |
| Our DFT code | r2scan+rvv10 | 500 | Tl8Ga4Rh4F24 | 16.412 | 32 | −151892.20093 | 6.2331 6.9228 | −1.106 | 0.0074 |
| Our DFT code | r2scan+rvv10 | 500 | Tl8Ga4Rh4F24 | 16.404 | 32 | −151892.20195 | 6.2388 6.9286 | −1.096 | 0.0030 |
